# Powder patterns and thermal motion: SrVPo3, polymorph S52

DFT here is VASP in r²SCAN+rVV10.

The nominal charges in SrVPo3 are Sr +2, V +4 and Po -2.

Conventional cell of polymorph S52 at 300 K, from DFT's static cell and PET-MAD's expansion by zero-point and thermal motion together
| Space group | a (Å) | b | c | α (°) | β | γ |
| --- | --- | --- | --- | --- | --- | --- |
| P1 | 6.935 | 7.166 | 14.427 | 81.3 | 88.7 | 85.2 |

Its highest X-ray peaks from 2θ = 3.1° to 70°, simulated for a wavelength of 1.5406 Å and lines 0.12° wide, each given by the reflection that adds the most at its top
| h k l | d (Å) | 2θ (°) | Peak's height (highest = 100) |
| --- | --- | --- | --- |
| 0 0 1 | 14.262 | 6.19 | 100 |
| 0 0 4 | 3.565 | 24.95 | 69 |
| 0 2 0 | 3.530 | 25.21 | 33 |
| 2 0 1 | 3.366 | 26.46 | 50 |
| 1 2 0 | 3.253 | 27.40 | 36 |
| 0 2 4 | 2.720 | 32.91 | 52 |

Mean square displacements in S52 at 300 K, in PET-MAD (Å²)
| V | Sr | Po |
| --- | --- | --- |
| 0.0159 | 0.0230 | 0.0194 |

Limits and warnings
Texture, absorption, anomalous scattering and diffuse scattering are left out.
The peaks' angles have no error bar, since PET-MAD's relaxed structure is too far from DFT's for their lines to be compared.
For these phonons DFT's structure of S52 was relaxed afresh in PET-MAD, which changed it by 0.1% in volume and up to 0.33 Å in an atom's place. Only the thermal motion and expansion come from the result, which can differ from the search's structure too.
With the force constants interpolated between the supercell's own wave vectors, S52 has imaginary modes down to 0.08i THz, which are left out of any sum that meets them. At q = (0, 0, 1/3) in the conventional cell's reciprocal axes, interpolation gives 0.08i THz, and a supercell that holds that wave vector gives 0.16 THz. So that mode is an artefact of the interpolation.
In S52 41% of the rms force at 300 K isn't harmonic, so its values at that temperature and above are rough.
No separate long-range electric term is added to the phonons, so the splitting of longitudinal from transverse optical modes is missing at Γ and rough near it.
No neutron scattering length is tabulated for Po in pymatgen, so there is no neutron pattern.

Potential
The potential here is PET-MAD (pet-mad-s v1.6.0), an open one that learned r²SCAN and covers these elements. It has no spin–orbit coupling, and no bar covers that. Po is given a mass of 208.98, and the heat and damage of radioactive decay are left out.
